# Local structure and the atoms' vibrations: Co3Mo5F26, polymorph F2

The nominal charges in Co3Mo5F26 are Co +2, Mo +4 and F -1.

Local structure and the atoms' vibrations of polymorph F2: near contacts, from the learned potential's harmonic phonons
Polymorph F2's values are those of ordering F2-1 (P1, 34 atoms) alone. It stands for 100% of the weight at 300 K, which is its own and that of any other orderings that weren't calculated and are assigned to it. It is periodic, so disorder among the sites isn't included.
| Pair | Contacts in the primitive cell | Mean length (Å) | Static variance (Å²) | Thermal σ² at 20 K (Å²) | At 300 K | Range of lengths (Å) | Range of σ² at 300 K |
| --- | --- | --- | --- | --- | --- | --- | --- |
| F–F | 15 | 2.357 | 0.0002 | 0.0043 | 0.0065 | 2.335 to 2.382 | 0.0060 to 0.0071 |
| Co–F | 19 | 2.049 | 0.0035 | 0.0034 | 0.0065 | 1.979 to 2.203 | 0.0041 to 0.0135 |
| Mo–F | 33 | 1.983 | 0.0024 | 0.0021 | 0.0027 | 1.901 to 2.087 | 0.0021 to 0.0048 |

The atoms' vibrations in F2, where β is the reduced partition function ratio for a nominal isotope one unit heavier than the element's mean mass
| Element | Kinetic energy at 300 K (meV) | Mean force constant (N/m) | 1000 ln β per mass unit at 300 K | At 600 K |
| --- | --- | --- | --- | --- |
| F | 47.87 | 150 | 17.58 | 4.69 |
| Co | 42.51 | 180 | 2.41 | 0.62 |
| Mo | 46.03 | 598 | 2.89 | 0.77 |

Limits and warnings
The motion is harmonic, so the peaks are symmetric. These values have no error bar of their own.
The potential has no spins, so magnetic order, its heat capacity and its coupling to the lattice are left out.
For Co in F2 45% of the rms force isn't harmonic at 600 K, so that element's motion is rough from there.
No separate long-range electric term is added to the phonons, so the splitting of longitudinal from transverse optical modes is missing at Γ and rough near it.
A shell ends at the widest gap in its distances that begins within 1.35 times the shortest. For loose contacts a small change of structure can move that end far, so their counts and means can't be compared between polymorphs. The F–F contacts stop at 2.382 Å, and the next is at 2.491 Å.

Wall time and hardware
The phonons, the pair distributions and the neutron spectra together, in the learned potential, for F2 (34 atoms in the cell): 25 s on one H100 and 20 CPU cores, both shared with up to five other calculations.
